# The removal of an element for F2-1: Na13Li5Cu4Ag2Cl24

Its self-consistent runs, the preliminary ones and those for corrections included. Energies and band edges depend on the cutoff and k-points, and different programs and functionals share no zero
| Program | Functional | Cutoff (eV) | Cell | Å³/atom | k-points | Energy (eV) | Pressure (GPa) | Largest force (eV/Å) |
| --- | --- | --- | --- | --- | --- | --- | --- | --- |
| VASP | r2scan+rvv10 (spin) | 500 | Na13Ag2Cu4Cl24 | 24.297 | 6 | −324.63066 |  | 0.3467 |
| VASP | r2scan+rvv10 (spin) | 600 | Na13Ag2Cu4Cl24 | 23.053 | 14 | −324.95651 | 0.015 | 0.0147 |
| VASP | r2scan+rvv10 (spin) | 500 | Na13Ag2Cu4Cl24 | 22.359 | 6 | −321.55908 |  | 1.0712 |
| VASP | r2scan+rvv10 (spin) | 600 | Na13Ag2Cu4Cl24 | 23.036 | 7 | −324.83328 | 0.004 | 0.0300 |
| VASP | r2scan+rvv10 (spin) | 600 | Na13Ag2Cu4Cl24 | 23.047 | 14 | −324.83600 | −0.007 | 0.0167 |
| VASP | r2scan+rvv10 | 500 | Na13Ag2Cu4Cl24 | 23.053 | 10 | −324.03568 |  | 0.3969 |
| VASP | r2scan+rvv10 (spin) | 500 | Na13Ag2Cu4Cl24 | 23.053 | 10 | −324.90008 |  | 0.0180 |
| VASP | r2scan+rvv10 (spin) | 500 | Na13Ag2Cu4Cl24 | 23.053 | 10 | −324.89073 |  | 0.0328 |
| VASP | r2scan+rvv10 (spin) | 500 | Na13Ag2Cu4Cl24 | 23.053 | 10 | −324.88500 |  | 0.0702 |
| VASP | r2scan+rvv10 (spin) | 500 | Na13Ag2Cu4Cl24 | 23.053 | 10 | −324.90011 |  | 0.0180 |
| VASP | r2scan+rvv10 (spin) | 500 | Na13Ag2Cu4Cl24 | 23.053 | 10 | −324.89074 |  | 0.0330 |
| VASP | r2scan+rvv10 (spin) | 500 | Na13Ag2Cu4Cl24 | 23.053 | 10 | −324.89295 |  | 0.0668 |
| VASP | r2scan+rvv10 (spin) | 500 | Na13Ag2Cu4Cl24 | 23.053 | 10 | −324.87662 |  | 0.0849 |
| VASP | r2scan+rvv10 (spin) | 500 | Na13Ag2Cu4Cl24 | 23.053 | 10 | −324.89938 |  | 0.0379 |
| VASP | r2scan+rvv10 (spin) | 600 | Na13Ag2Cu4Cl24 | 23.053 | 31 | −324.95657 | 0.092 | 0.0137 |
| VASP | r2scan+rvv10 (spin) | 600 | Na13Ag2Cu4Cl24 | 23.053 | 31 | −324.95574 | 0.092 | 0.0340 |
| VASP | r2scan+rvv10 | 500 | Na13Ag2Cu4Cl24 | 23.047 | 10 | −323.66191 |  | 0.2363 |
| VASP | r2scan+rvv10 (spin) | 500 | Na13Ag2Cu4Cl24 | 23.047 | 10 | −324.77566 |  | 0.0242 |
| VASP | r2scan+rvv10 (spin) | 500 | Na13Ag2Cu4Cl24 | 23.047 | 10 | −324.77571 |  | 0.0238 |
| VASP | r2scan+rvv10 (spin) | 500 | Na13Ag2Cu4Cl24 | 23.047 | 10 | −324.63355 |  | 0.1611 |
| VASP | r2scan+rvv10 (spin) | 500 | Na13Ag2Cu4Cl24 | 23.047 | 10 | −324.75889 |  | 0.0313 |
| VASP | r2scan+rvv10 (spin) | 500 | Na13Ag2Cu4Cl24 | 23.047 | 10 | −324.75184 |  | 0.0240 |
| VASP | r2scan+rvv10 (spin) | 500 | Na13Ag2Cu4Cl24 | 23.047 | 10 | −324.77390 |  | 0.0237 |
| VASP | r2scan+rvv10 (spin) | 500 | Na13Ag2Cu4Cl24 | 23.047 | 10 | −324.64636 |  | 0.1657 |
| VASP | r2scan+rvv10 (spin) | 500 | Na13Ag2Cu4Cl24 | 23.047 | 10 | −324.76764 |  | 0.0280 |
| VASP | r2scan+rvv10 (spin) | 500 | Na13Ag2Cu4Cl24 | 23.047 | 10 | −324.70569 |  | 0.0922 |
| VASP | r2scan+rvv10 (spin) | 500 | Na13Ag2Cu4Cl24 | 23.047 | 10 | −324.76766 |  | 0.0269 |
| VASP | r2scan+rvv10 (spin) | 500 | Na13Ag2Cu4Cl24 | 23.047 | 10 | −324.70248 |  | 0.0988 |
| VASP | r2scan+rvv10 (spin) | 500 | Na13Ag2Cu4Cl24 | 23.047 | 10 | −324.77570 |  | 0.0242 |
| VASP | r2scan+rvv10 (spin) | 600 | Na13Ag2Cu4Cl24 | 23.047 | 31 | −324.83534 | 0.098 | 0.0166 |
| VASP | r2scan+rvv10 (spin) | 600 | Na13Ag2Cu4Cl24 | 23.047 | 31 | −324.82716 | 0.102 | 0.0203 |
| VASP | r2scan+rvv10 (spin) | 600 | Na13Ag2Cu4Cl24 | 23.047 | 31 | −324.82716 | 0.097 | 0.0203 |
| VASP | r2scan+rvv10 (spin) | 500 | Ag3Cl4 | 23.251 | 19 | −83.69706 |  | 0.0850 |
| VASP | r2scan+rvv10 | 600 | Ag3Cl4 | 22.211 | 28 | −83.78773 | −0.010 | 0.0102 |
| VASP | r2scan+rvv10 (spin) | 500 | Ag3Cl4 | 22.211 | 50 | −83.72723 |  | 0.0439 |
| VASP | r2scan+rvv10 | 500 | Ag3Cl4 | 22.211 | 50 | −83.72723 |  | 0.0417 |
| VASP | r2scan+rvv10 (spin) | 500 | Ag3Cl4 | 22.211 | 50 | −83.72723 |  | 0.0432 |
| VASP | r2scan+rvv10 (spin) | 500 | Ag3Cl4 | 22.211 | 50 | −83.72722 |  | 0.0432 |
| VASP | r2scan+rvv10 | 600 | Ag3Cl4 | 22.211 | 152 | −83.79564 | 0.021 | 0.0433 |
| VASP | r2scan+rvv10 (spin) | 500 | Ag3Cl5 | 24.967 | 14 | −89.72529 |  | 0.0666 |
| VASP | r2scan+rvv10 | 600 | Ag3Cl5 | 23.255 | 36 | −89.86793 | 0.078 | 0.0099 |
| VASP | r2scan+rvv10 (spin) | 500 | Ag3Cl5 | 23.255 | 42 | −89.79192 |  | 0.0272 |
| VASP | r2scan+rvv10 | 500 | Ag3Cl5 | 23.255 | 42 | −89.79192 |  | 0.0271 |
| VASP | r2scan+rvv10 (spin) | 500 | Ag3Cl5 | 23.255 | 42 | −89.79192 |  | 0.0278 |
| VASP | r2scan+rvv10 (spin) | 500 | Ag3Cl5 | 23.255 | 42 | −89.79192 |  | 0.0270 |
| VASP | r2scan+rvv10 (spin) | 500 | Ag6Cl10 | 23.255 | 22 | −179.57660 |  | 0.0274 |
| VASP | r2scan+rvv10 | 500 | Ag3Cl5 | 23.255 | 42 | −89.78806 |  | 0.0236 |
| VASP | r2scan+rvv10 | 600 | Ag3Cl5 | 23.255 | 172 | −89.86186 | 0.143 | 0.0209 |
| VASP | r2scan+rvv10 (spin) | 500 | Cu1Cl2 | 23.128 | 25 | −24.36504 |  | 0.0871 |
| VASP | r2scan+rvv10 (spin) | 600 | Cu1Cl2 | 21.178 | 25 | −24.38651 | 0.010 | 0.0034 |
| VASP | r2scan+rvv10 (spin) | 600 | Cu1Cl2 | 21.162 | 25 | −24.38641 | 0.023 | 0.0008 |
| VASP | r2scan+rvv10 (spin) | 600 | Cu1Cl2 | 21.162 | 138 | −24.38654 | 0.097 | 0.0012 |
| VASP | r2scan+rvv10 | 500 | Cu1Cl2 | 21.162 | 41 | −24.13632 |  | 0.0253 |
| VASP | r2scan+rvv10 (spin) | 500 | Cu1Cl2 | 21.162 | 41 | −24.38835 |  | 0.0021 |
| VASP | r2scan+rvv10 (spin) | 500 | Cu2Cl4 | 21.162 | 34 | −48.74661 |  | 0.0020 |
| VASP | r2scan+rvv10 (spin) | 500 | Cu2Cl4 | 21.162 | 25 | −48.77505 |  | 0.0049 |
| VASP | r2scan+rvv10 (spin) | 500 | Cu2Cl4 | 21.162 | 32 | −48.78576 |  | 0.0073 |
| VASP | r2scan+rvv10 (spin) | 500 | Cu1Cl2 | 21.162 | 60 | −24.38832 |  | 0.0017 |
| VASP | r2scan+rvv10 (spin) | 500 | Cu2Cl4 | 21.162 | 37 | −48.75330 |  | 0.0093 |
| VASP | r2scan+rvv10 (spin) | 500 | Cu1Cl2 | 21.162 | 46 | −24.38838 |  | 0.0021 |
| VASP | r2scan+rvv10 (spin) | 600 | Cu2Cl4 | 21.162 | 58 | −48.78256 | 0.056 | 0.0099 |
| VASP | r2scan+rvv10 (spin) | 500 | Na1Cl1 | 21.943 | 10 | −13.30872 |  | 0.0000 |
| VASP | r2scan+rvv10 | 600 | Na1Cl1 | 21.407 | 8 | −13.31157 | 0.001 | 0.0000 |
| VASP | r2scan+rvv10 | 600 | Na1Cl1 | 21.407 | 22 | −13.31332 | 0.087 | 0.0000 |
| VASP | r2scan+rvv10 (spin) | 500 | Na13Ag2Cu4Cl24 | 24.424 | 6 | −325.29674 |  | 0.2145 |
| VASP | r2scan+rvv10 (spin) | 600 | Na13Ag2Cu4Cl24 | 22.303 | 7 | −325.97651 | 0.016 | 0.0150 |
| VASP | r2scan+rvv10 (spin) | 600 | Na13Ag2Cu4Cl24 | 22.303 | 20 | −325.97652 | 0.101 | 0.0146 |
| VASP | r2scan+rvv10 (spin) | 500 | Na13Ag2Cu4Cl24 | 23.047 | 6 | −324.77769 |  | 0.0247 |
| VASP | r2scan+rvv10 (spin) | 600 | Na13Ag2Cu4Cl24 | 23.050 | 7 | −324.83455 | 0.001 | 0.0161 |
| VASP | r2scan+rvv10 (spin) | 600 | Na13Ag2Cu4Cl24 | 23.047 | 31 | −324.83534 | 0.105 | 0.0155 |
